# HSE06 in a strained film for F2-1: Y2Si3Se3F30

Its self-consistent runs, the preliminary ones and those for corrections included. Energies and band edges depend on the cutoff and k-points, and different programs and functionals share no zero. A gap that is reported also takes in k-points off these meshes
| Program | Functional | Cutoff (eV) | Cell | Å³/atom | k-points | Energy (eV) | Band edges on its mesh (eV) | Pressure (GPa) | Largest force (eV/Å) |
| --- | --- | --- | --- | --- | --- | --- | --- | --- | --- |
| Our DFT code | r2scan+rvv10 | 500 | Y2Si3Se3F30 | 14.144 | 46 | −50371.33556 | 0.4786 6.0276 | −0.058 | 0.0021 |
| Our DFT code | r2scan+rvv10 | 500 | Y2Si3Se3F30 | 14.287 | 46 | −50371.32887 | 0.3702 5.9352 | −0.233 | 0.0018 |
| Our DFT code | r2scan+rvv10 | 500 | Y2Si3Se3F30 | 14.287 | 46 | −50371.31906 | 0.3843 5.9154 | −0.398 | 0.0015 |
| Our DFT code | r2scan+rvv10 | 500 | Y2Si3Se3F30 | 14.287 | 46 | −50371.33030 | 0.3786 5.9309 | −0.182 | 0.0016 |
| Our DFT code | r2scan+rvv10 | 500 | Y2Si3Se3F30 | 14.144 | 46 | −50371.33402 | 0.4699 6.0273 | −0.054 | 0.0013 |
| Our DFT code | r2scan+rvv10 | 500 | Y2Si3Se3F30 | 14.144 | 46 | −50371.33331 | 0.4777 6.0187 | −0.061 | 0.0017 |
| Our DFT code | r2scan+rvv10 | 500 | Y2Si3Se3F30 | 14.144 | 46 | −50371.32931 | 0.4642 6.0166 | −0.032 | 0.0012 |
| Our DFT code | r2scan+rvv10 | 500 | Y2Si3Se3F30 | 14.053 | 46 | −50371.33155 | 0.5458 6.0965 | 0.169 | 0.0010 |
| Our DFT code | r2scan+rvv10 | 500 | Y2Si3Se3F30 | 14.237 | 46 | −50371.32843 | 0.4131 5.9593 | −0.274 | 0.0018 |
| Our DFT code | hse06 | 500 | Y2Si3Se3F30 | 14.144 | 7 | −50289.75344 | −0.2943 6.5065 |  |  |
| Our DFT code | r2scan+rvv10 | 500 | Y2Si3Se3F30 | 14.053 | 13 | −50371.33160 | 0.5458 6.0965 |  |  |
| Our DFT code | r2scan+rvv10 | 500 | Y2Si3Se3F30 | 14.144 | 13 | −50371.33568 | 0.4778 6.0276 |  |  |
| Our DFT code | r2scan+rvv10 | 500 | Y2Si3Se3F30 | 14.237 | 13 | −50371.32851 | 0.4112 5.9593 |  |  |
| Our DFT code | hse06 | 500 | Y2Si3Se3F30 | 14.053 | 7 | −50289.72458 | −0.2395 6.5791 |  |  |
| Our DFT code | hse06 | 500 | Y2Si3Se3F30 | 14.144 | 7 | −50289.76074 | −0.3114 6.5092 |  |  |
| Our DFT code | hse06 | 500 | Y2Si3Se3F30 | 14.237 | 7 | −50289.78595 | −0.3819 6.4400 |  |  |
